# Searches of neighbouring compositions: BaTi4Ge8

DFT here is VASP in r²SCAN+rVV10. “The potential” is a learned interatomic potential.

Ti2Ge3, as DFT relaxed it:
Pmmn (origin choice 1); a 3.644, b 3.649, c 11.981, α 90.0, β 90.0, γ 90.0
Ti 2a 0.500 0.500 0.828
Ti 2b 0.500 0.000 0.590
Ge 2b 0.500 0.000 0.375
Ge 2b 0.500 0.000 0.999
Ge 2a 0.000 0.000 0.773
Ti has 13 or 16 neighbours at 2.58–3.65 Å; Ge has 8 or 9 neighbours at 2.55–3.04 Å.

The relaxation of Ti2Ge3 on the coarser k-mesh, printed by the script:
step   energy/eV  volume/Å³  force/(eV/Å)  pressure/GPa  cycles
   1  -145.53456    159.706        0.0525        -0.447      18
   2  -145.53763    159.277         0.018         0.029      20
   3  -145.53806    159.224        0.0062         0.178      15
   4  -145.53753    159.439        0.0044        -0.291      16
   5  -145.53787    159.305        0.0031        -0.145      26
   6  -145.53793    159.266        0.0024         0.282      21
   7   -145.5383    159.294        0.0087         6.689      14
   8  -145.53799    159.306         0.004        -0.074      19

VASP's OSZICAR for Ti2Ge3, on the final 9×9×3 k-mesh:
       N       E                     dE             d eps       ncg     rms          rms(c)
DAV:   1    -0.146339258557E+03   -0.14634E+03   -0.64844E+00 12232   0.381E+01    0.488E+00
DAV:   2    -0.148407487137E+03   -0.20682E+01   -0.15827E+01 13144   0.441E+01    0.123E+01
DAV:   3    -0.145237617545E+03    0.31699E+01   -0.10938E+01 15056   0.293E+01    0.160E+00
DAV:   4    -0.145525040520E+03   -0.28742E+00   -0.10521E+00 14176   0.924E+00    0.124E+00
DAV:   5    -0.145532713269E+03   -0.76727E-02   -0.17212E-01 13424   0.101E+01    0.953E-01
DAV:   6    -0.145542061758E+03   -0.93485E-02   -0.97496E-02 15624   0.374E+00    0.924E-01
DAV:   7    -0.145544262924E+03   -0.22012E-02   -0.20170E-02 16104   0.141E+00    0.875E-01
DAV:   8    -0.145542201958E+03    0.20610E-02   -0.69609E-03 12232   0.146E+00    0.477E-01
DAV:   9    -0.145540011860E+03    0.21901E-02   -0.11137E-02 13215   0.299E+00    0.168E-01
DAV:  10    -0.145540280304E+03   -0.26844E-03   -0.34176E-03 13168   0.100E+00    0.942E-02
DAV:  11    -0.145540443994E+03   -0.16369E-03   -0.16335E-03 15815   0.432E-01    0.122E-01
DAV:  12    -0.145540528307E+03   -0.84313E-04   -0.18613E-04 12576   0.467E-01    0.172E-01
DAV:  13    -0.145540379300E+03    0.14901E-03   -0.90396E-04 11357   0.152E+00    0.774E-02
DAV:  14    -0.145540385560E+03   -0.62598E-05   -0.12849E-04 13496   0.498E-01    0.396E-02
DAV:  15    -0.145540391809E+03   -0.62491E-05   -0.89332E-05 11072   0.791E-02    0.364E-02
DAV:  16    -0.145540392716E+03   -0.90652E-06   -0.10263E-05  8816   0.445E-02
   1 F= -.14554039E+03 E0= -.14553016E+03  d E =-.204617E-01

BaGe5, as DFT relaxed it:
P21/m; a 8.734, b 4.084, c 9.133, α 90.0, β 114.2, γ 90.0
Ba 2e 0.730 0.750 0.434
Ge 2e 0.991 0.250 0.730
Ge 2e 0.771 0.250 0.837
Ge 2e 0.547 0.250 0.084
Ge 2e 0.407 0.250 0.275
Ge 2e 0.150 0.750 0.869
Ba has 12 neighbours at 3.30–4.81 Å; Ge has 6 or 7 neighbours at 2.48–4.16 Å.

The relaxation of BaGe5 on the coarser k-mesh, printed by the script:
step   energy/eV  volume/Å³  force/(eV/Å)  pressure/GPa  cycles
   1  -192.61444    295.944        0.1314          0.51      18
   2   -192.6038    301.899        0.1223        -1.094      21
   3  -192.63713    297.788        0.1329        -0.159      13
   4  -192.63475     297.82        0.1066        -0.307      14
   5  -192.64985    297.203        0.0283        -0.249      13
   6  -192.65002    296.048        0.0144        -0.075      23
   7   -192.6498    295.328        0.0065         0.184      16
   8  -192.65012    295.705        0.0015         0.035      14
   9  -192.75542    295.705        0.2347         0.125      22
  10  -192.75093    301.651        0.2198        -0.724      17
  11  -192.79607    295.901        0.0956         0.303      13
  12  -192.80101    297.477        0.0097         1.641      37
  13  -192.67218    305.043        0.3216        -1.615      16
  14  -192.79529    297.477        0.0165        -0.044      29
  15  -192.77894    291.564        0.0295         0.915      10
  16  -192.79564    297.186        0.0105         0.009      17

VASP's OSZICAR for BaGe5, on the final 8×4×4 k-mesh:
       N       E                     dE             d eps       ncg     rms          rms(c)
DAV:   1     0.234202205976E+04    0.23420E+04   -0.78127E+04 13530   0.593E+03
DAV:   2     0.514149549258E+03   -0.18279E+04   -0.17306E+04 10500   0.172E+03
DAV:   3    -0.879393342648E+02   -0.60209E+03   -0.59186E+03 12420   0.399E+02
DAV:   4    -0.195376203806E+03   -0.10744E+03   -0.10666E+03 18030   0.209E+02
DAV:   5    -0.212452789273E+03   -0.17077E+02   -0.17057E+02 18450   0.876E+01
DAV:   6    -0.213826820619E+03   -0.13740E+01   -0.13737E+01 17745   0.270E+01    0.119E+01
DAV:   7    -0.193520099369E+03    0.20307E+02   -0.31689E+00 13365   0.188E+01    0.115E+01
DAV:   8    -0.193126113238E+03    0.39399E+00   -0.46263E-01 20130   0.122E+01    0.926E+00
DAV:   9    -0.192915178748E+03    0.21093E+00   -0.40108E+00 16425   0.550E+01    0.249E+00
DAV:  10    -0.193008455839E+03   -0.93277E-01   -0.12116E+00 16110   0.766E+00    0.237E+00
DAV:  11    -0.192976255746E+03    0.32200E-01   -0.63041E-02 19710   0.181E+00    0.222E+00
DAV:  12    -0.192789990341E+03    0.18627E+00   -0.41142E-01 15960   0.836E+00    0.133E+00
DAV:  13    -0.192804158481E+03   -0.14168E-01   -0.16641E-01 15195   0.443E+00    0.749E-01
DAV:  14    -0.192804902372E+03   -0.74389E-03   -0.35074E-02 14850   0.301E+00    0.705E-01
DAV:  15    -0.192801928105E+03    0.29743E-02   -0.11876E-02 19380   0.301E+00    0.377E-01
DAV:  16    -0.192801013263E+03    0.91484E-03   -0.87775E-03 17760   0.288E+00    0.240E-01
DAV:  17    -0.192801291619E+03   -0.27836E-03   -0.68698E-03 17670   0.101E+00    0.247E-01
DAV:  18    -0.192801189503E+03    0.10212E-03   -0.71132E-04 19170   0.713E-01    0.225E-01
DAV:  19    -0.192801412471E+03   -0.22297E-03   -0.95910E-04 14535   0.822E-01    0.177E-01
DAV:  20    -0.192801478528E+03   -0.66057E-04   -0.70416E-04 16095   0.408E-01    0.155E-01
DAV:  21    -0.192801443617E+03    0.34911E-04   -0.29011E-04 17160   0.284E-01    0.137E-01
DAV:  22    -0.192801413159E+03    0.30458E-04   -0.51003E-05 14910   0.151E-01    0.112E-01
DAV:  23    -0.192801360140E+03    0.53019E-04   -0.95654E-05 15660   0.141E-01    0.831E-02
DAV:  24    -0.192801293939E+03    0.66202E-04   -0.73639E-05 14250   0.195E-01    0.426E-02
DAV:  25    -0.192801285686E+03    0.82530E-05   -0.57596E-05 13260   0.934E-02    0.288E-02
DAV:  26    -0.192801286254E+03   -0.56799E-06   -0.22926E-05 11475   0.681E-02
   1 F= -.19280129E+03 E0= -.19280072E+03  d E =-.113573E-02

BaTi5Ge12, as DFT relaxed it:
Amm2; a 3.708, b 3.678, c 46.795, α 90.0, β 90.0, γ 90.0
Ba 2a 0.000 0.500 0.128
Ti 2b 0.500 0.000 0.019
Ti 2b 0.500 0.500 0.218
Ti 2a 0.000 0.000 0.305
Ti 2b 0.500 0.000 0.369
Ti 2a 0.000 0.500 0.457
Ge 2b 0.500 0.000 0.168
Ge 2a 0.000 0.500 0.009
Ge 2b 0.500 0.500 0.066
Ge 2a 0.000 0.000 0.065
Ge 2b 0.500 0.500 0.318
Ge 2a 0.000 0.000 0.202
Ge 2b 0.500 0.000 0.261
Ge 2a 0.000 0.500 0.261
Ge 2b 0.500 0.000 0.471
Ge 2a 0.000 0.500 0.356
Ge 2b 0.500 0.500 0.413
Ge 2a 0.000 0.000 0.413
Ba has 10 neighbours at 3.24–3.71 Å; Ti has 12 or 14 neighbours at 2.65–3.71 Å; Ge has 6 or 8 neighbours at 2.43–3.44 Å.

The relaxation of BaTi5Ge12 on the coarser k-mesh, printed by the script:
step   energy/eV  volume/Å³  force/(eV/Å)  pressure/GPa  cycles
   1  -270.82798    318.857        0.1417        -0.516      22
   2  -270.84384    317.678        0.0373        -0.109      17
   3  -270.84546    317.215        0.0091         0.267      17
   4  -270.84535    317.893        0.0082          0.04      17
   5  -270.84538    318.038        0.0027         0.107      17
   6   -270.8437    318.867        0.0146         -0.18      17
   7  -270.84519    318.287        0.0041        -0.353      14
   8  -270.84534    318.095        0.0035         -0.11      20
   9  -270.84538     318.07        0.0021         0.749      24
  10  -270.84537    318.096        0.0053         1.854      23
  11  -270.84446    318.124        0.0292         0.092      19
  12  -270.84534    318.098        0.0022         -0.01      19
  13  -270.85899    318.098        0.1376        -0.142      48
  14  -270.84533    318.098        0.0014        -0.102      23
  15  -270.84551    317.748        0.0057         2.452      14
  16   -270.8454    318.082        0.0045         0.866      17
  17  -270.84535    318.096        0.0017         0.035      24
  18   -270.8594    318.096        0.1386        -0.258      33
  19  -270.86273    317.248         0.023         0.132      17
  20   -270.8634    317.607        0.0128        -0.394      14
  21  -270.86272    317.087         0.029          0.37      19
  22  -270.86346    317.309        0.0056         0.138      16
  23  -270.86351    317.385        0.0041         2.307      21
  24  -270.60379    331.781        0.5017        -3.802      20
  25  -270.84127    322.188        0.0671        -1.307      17
  26  -270.85518    320.413        0.0223        -0.711      15
  27  -270.86259    318.345        0.0199        -0.162      16
  28  -270.86328    317.823        0.0125         0.704      22
  29  -270.86286    318.262        0.0056         0.305      15
  30  -270.86273    318.355        0.0114         0.446      25
  31  -270.84918    320.214        0.1366        -0.486      18
  32   -270.8612    318.958        0.0194        -0.462      15
  33  -270.86216    318.639         0.011         0.075      20
  34  -270.86197     318.72        0.0067         0.715      18
  35  -270.60316    327.526        0.4804        -2.737      21
  36  -270.85873    319.498        0.0405        -0.568      20
  37  -270.86094    319.084         0.017         0.066      19
  38  -270.86098    319.081        0.0101         1.417      20
  39  -270.71171    319.477          0.59        -0.113      21
  40  -270.86094    319.095        0.0098        -0.426      20
  41  -270.86095    319.093        0.0056         0.031      26

VASP's OSZICAR for BaTi5Ge12, on the final 9×9×2 k-mesh:
       N       E                     dE             d eps       ncg     rms          rms(c)
DAV:   1    -0.286026497561E+03   -0.28603E+03   -0.38395E+01 23382   0.780E+01    0.238E+01
DAV:   2    -0.637128272892E+03   -0.35110E+03   -0.14513E+03 27540   0.248E+02    0.113E+02
DAV:   3    -0.314170178129E+03    0.32296E+03   -0.41464E+02 26928   0.136E+02    0.386E+01
DAV:   4    -0.281675282170E+03    0.32495E+02   -0.19793E+02 25677   0.737E+01    0.281E+01
DAV:   5    -0.276767271107E+03    0.49080E+01   -0.10147E+02 27342   0.702E+01    0.178E+01
DAV:   6    -0.274894655531E+03    0.18726E+01   -0.28471E+01 27567   0.298E+01    0.131E+01
DAV:   7    -0.274128634630E+03    0.76602E+00   -0.84443E+00 25641   0.144E+01    0.116E+01
DAV:   8    -0.272765269872E+03    0.13634E+01   -0.40418E+00 25164   0.119E+01    0.951E+00
DAV:   9    -0.271573760669E+03    0.11915E+01   -0.34474E+00 23751   0.108E+01    0.710E+00
DAV:  10    -0.270752335900E+03    0.82142E+00   -0.65689E+00 24624   0.143E+01    0.260E+00
DAV:  11    -0.270954889743E+03   -0.20255E+00   -0.19085E+00 26091   0.766E+00    0.241E+00
DAV:  12    -0.270952588047E+03    0.23017E-02   -0.22305E-01 25974   0.362E+00    0.223E+00
DAV:  13    -0.270933365663E+03    0.19222E-01   -0.10561E-01 26244   0.262E+00    0.185E+00
DAV:  14    -0.270885848187E+03    0.47517E-01   -0.82223E-02 26334   0.335E+00    0.929E-01
DAV:  15    -0.270883993562E+03    0.18546E-02   -0.48678E-02 26973   0.321E+00    0.874E-01
DAV:  16    -0.270880690247E+03    0.33033E-02   -0.18126E-02 26478   0.103E+00    0.730E-01
DAV:  17    -0.270881263571E+03   -0.57332E-03   -0.26096E-03 25794   0.398E-01    0.727E-01
DAV:  18    -0.270881149724E+03    0.11385E-03   -0.51281E-04 27054   0.142E-01    0.717E-01
DAV:  19    -0.270882726657E+03   -0.15769E-02   -0.37273E-04 21069   0.523E-01    0.759E-01
DAV:  20    -0.270882783496E+03   -0.56839E-04   -0.95562E-04 21123   0.117E+00    0.795E-01
DAV:  21    -0.270887140156E+03   -0.43567E-02   -0.29786E-02 20439   0.691E+00    0.102E+00
DAV:  22    -0.270877171041E+03    0.99691E-02   -0.53444E-02 21267   0.263E+00    0.589E-01
DAV:  23    -0.270876834759E+03    0.33628E-03   -0.10167E-02 22374   0.797E-01    0.489E-01
DAV:  24    -0.270875997867E+03    0.83689E-03   -0.68336E-04 24399   0.562E-01    0.391E-01
DAV:  25    -0.270875408328E+03    0.58954E-03   -0.62667E-04 22050   0.581E-01    0.301E-01
DAV:  26    -0.270874691848E+03    0.71648E-03   -0.18333E-03 21672   0.126E+00    0.107E-01
DAV:  27    -0.270874788832E+03   -0.96985E-04   -0.14323E-03 22437   0.440E-01    0.735E-02
DAV:  28    -0.270874835245E+03   -0.46413E-04   -0.45040E-04 20610   0.165E-01    0.766E-02
DAV:  29    -0.270874845244E+03   -0.99987E-05   -0.89838E-05 19044   0.693E-02    0.772E-02
DAV:  30    -0.270874846831E+03   -0.15873E-05   -0.52802E-06 12006   0.610E-02
   1 F= -.27087485E+03 E0= -.27086111E+03  d E =-.274722E-01

BaTi2Ge6, as DFT relaxed it:
C2/m; a 26.479, b 3.688, c 7.322, α 90.0, β 98.0, γ 90.0
Ba 4i 0.475 0.500 0.737
Ti 4i 0.326 0.000 0.164
Ti 4i 0.329 0.000 0.664
Ge 4i 0.420 0.000 0.032
Ge 4i 0.358 0.500 0.934
Ge 4i 0.249 0.500 0.125
Ge 4i 0.420 0.000 0.388
Ge 4i 0.358 0.500 0.426
Ge 4i 0.251 0.500 0.624
Ba has 8 neighbours at 3.32–3.89 Å; Ti has 14 neighbours at 2.69–4.24 Å; Ge has 7 or 8 neighbours at 2.51–3.60 Å.

The relaxation of BaTi2Ge6 on the coarser k-mesh, printed by the script:
step   energy/eV  volume/Å³  force/(eV/Å)  pressure/GPa  cycles
   1  -283.61507    353.609        0.1669        -0.227      22
   2  -283.58066    360.728        0.1679        -1.506      22
   3  -283.63894        353        0.0533        -0.421      16
   4  -283.62655    349.473        0.0529         1.116      15
   5  -283.63841    351.532        0.0112         1.442      16
   6  -283.64073    352.619        0.0257         0.027      14
   7  -283.64045    352.364        0.0101         0.642      18
   8   -283.6409    352.578         0.006         0.781      18
   9  -283.64055    354.847        0.0218         0.045      21
  10   -283.6416    354.378        0.0035        -0.063      16
  11  -283.63084    350.895        0.0811         0.631      15
  12  -283.64157    353.498        0.0104         0.048      32
  13  -283.64093    352.794        0.0103        -0.098      28
  14  -283.56475    343.729        0.0533         2.512      16
  15  -283.63926    351.846        0.0106         0.705      20
  16  -283.64159    354.378        0.0112         0.531      29
  17  -283.60157    361.511        0.0203         1.089      15
  18  -283.32566    376.454        0.0399        -4.393      18
  19  -283.56628    364.473        0.0086        -2.087      19
  20   -283.5907    362.527        0.0065        -1.085      14
  21  -283.59637    362.024        0.0042         -1.67      17
  22   -283.6294     357.91        0.0335        -0.892      14
  23  -283.64166    354.059         0.014        -0.034      13

VASP's OSZICAR for BaTi2Ge6, on the final 9×5×3 k-mesh:
       N       E                     dE             d eps       ncg     rms          rms(c)
DAV:   1     0.557857404642E+04    0.55786E+04   -0.94680E+04 22475   0.651E+03
DAV:   2     0.178693080520E+04   -0.37916E+04   -0.35396E+04 22580   0.208E+03
DAV:   3     0.143774028291E+03   -0.16432E+04   -0.15778E+04 28865   0.722E+02
DAV:   4    -0.274561978286E+03   -0.41834E+03   -0.40263E+03 35380   0.399E+02
DAV:   5    -0.338870547892E+03   -0.64309E+02   -0.61958E+02 35380   0.182E+02
DAV:   6    -0.348411027808E+03   -0.95405E+01   -0.93986E+01 35380   0.754E+01    0.339E+01
DAV:   7    -0.295844630924E+03    0.52566E+02   -0.23020E+01 34610   0.368E+01    0.261E+01
DAV:   8    -0.284163319180E+03    0.11681E+02   -0.23889E+01 34170   0.332E+01    0.162E+01
DAV:   9    -0.284811049694E+03   -0.64773E+00   -0.29333E+01 30900   0.328E+01    0.136E+01
DAV:  10    -0.284930440661E+03   -0.11939E+00   -0.48823E+00 33590   0.160E+01    0.116E+01
DAV:  11    -0.285599430848E+03   -0.66899E+00   -0.14549E+01 28120   0.260E+01    0.120E+01
DAV:  12    -0.285094217484E+03    0.50521E+00   -0.31991E+00 28720   0.133E+01    0.112E+01
DAV:  13    -0.285182103413E+03   -0.87886E-01   -0.14738E+00 30210   0.913E+00    0.934E+00
DAV:  14    -0.284093142524E+03    0.10890E+01   -0.11504E+00 31860   0.816E+00    0.713E+00
DAV:  15    -0.283835014082E+03    0.25813E+00   -0.11640E+00 32540   0.704E+00    0.364E+00
DAV:  16    -0.283843394214E+03   -0.83801E-02   -0.26467E-01 33230   0.480E+00    0.293E+00
DAV:  17    -0.283722863775E+03    0.12053E+00   -0.24648E-01 31760   0.358E+00    0.180E+00
DAV:  18    -0.283757686317E+03   -0.34823E-01   -0.47740E-02 33090   0.181E+00    0.204E+00
DAV:  19    -0.283705218794E+03    0.52468E-01   -0.62763E-02 29010   0.298E+00    0.153E+00
DAV:  20    -0.283704767647E+03    0.45115E-03   -0.42657E-02 26690   0.191E+00    0.121E+00
DAV:  21    -0.283703316231E+03    0.14514E-02   -0.71277E-03 29910   0.118E+00    0.114E+00
DAV:  22    -0.283701488410E+03    0.18278E-02   -0.59176E-03 29520   0.117E+00    0.866E-01
DAV:  23    -0.283702494129E+03   -0.10057E-02   -0.44857E-03 32470   0.661E-01    0.778E-01
DAV:  24    -0.283702236110E+03    0.25802E-03   -0.97181E-04 31820   0.443E-01    0.712E-01
DAV:  25    -0.283701929646E+03    0.30646E-03   -0.67208E-04 30410   0.673E-01    0.439E-01
DAV:  26    -0.283701477167E+03    0.45248E-03   -0.80886E-04 29690   0.569E-01    0.190E-01
DAV:  27    -0.283701515137E+03   -0.37970E-04   -0.43271E-04 28630   0.281E-01    0.183E-01
DAV:  28    -0.283701412563E+03    0.10257E-03   -0.19156E-04 30180   0.978E-02    0.152E-01
DAV:  29    -0.283701397688E+03    0.14874E-04   -0.26364E-05 19520   0.473E-02    0.137E-01
DAV:  30    -0.283701334147E+03    0.63541E-04   -0.67627E-05 23060   0.200E-01    0.103E-01
DAV:  31    -0.283701238808E+03    0.95339E-04   -0.10749E-04 26720   0.179E-01    0.629E-02
DAV:  32    -0.283701229092E+03    0.97155E-05   -0.41794E-05 20310   0.703E-02    0.545E-02
DAV:  33    -0.283701200436E+03    0.28657E-04   -0.18064E-05 15790   0.454E-02    0.382E-02
DAV:  34    -0.283701171715E+03    0.28721E-04   -0.61912E-05 20900   0.668E-02    0.110E-02
DAV:  35    -0.283701162079E+03    0.96356E-05   -0.12313E-05 15690   0.463E-02    0.804E-03
DAV:  36    -0.283701161731E+03    0.34875E-06   -0.81733E-06 13960   0.343E-02
   1 F= -.28370116E+03 E0= -.28369072E+03  d E =-.208912E-01

Ge, as DFT relaxed it:
Fd-3m (origin choice 1); a 5.655, b 5.655, c 5.655, α 90.0, β 90.0, γ 90.0
Ge 8b 0.000 0.000 0.500
Ge has 4 neighbours at 2.45 Å.

The relaxation of Ge on the coarser k-mesh, printed by the script:
step  energy/eV  volume/Å³  force/(eV/Å)  pressure/GPa  cycles
   1  -26.87838     45.948             0        -1.118       7
   2  -26.88089     45.035             0         0.354      12
   3  -26.88108     45.222             0         0.037      13

VASP's OSZICAR for Ge, on the final 10×10×10 k-mesh:
       N       E                     dE             d eps       ncg     rms          rms(c)
DAV:   1    -0.268975491869E+02   -0.26898E+02   -0.48064E-01  3376   0.967E+00    0.520E-01
DAV:   2    -0.268963136975E+02    0.12355E-02   -0.54765E-02  5040   0.352E+00    0.681E-01
DAV:   3    -0.268965298464E+02   -0.21615E-03   -0.89377E-04  4512   0.366E-01    0.558E-01
DAV:   4    -0.268970314819E+02   -0.50164E-03   -0.80670E-04  4128   0.478E-01    0.429E-02
DAV:   5    -0.268970284675E+02    0.30144E-05   -0.36679E-05  4640   0.633E-02    0.438E-03
DAV:   6    -0.268970262360E+02    0.22315E-05   -0.39240E-06  4816   0.232E-02    0.549E-03
DAV:   7    -0.268970263415E+02   -0.10554E-06   -0.49655E-08  2544   0.155E-03
   1 F= -.26897026E+02 E0= -.26897025E+02  d E =-.332837E-05

The lowest states of the two searches for BaTi2Ge6, in the potential:
group  atoms  Å³/atom  meV/atom
C2/m      18    19.64       0.0
C2/m      18    19.64       0.0
C2/m      27    19.68      10.0
C2/m      27    19.68      10.0
C2/m      18    19.77      14.5
C2/m      18    19.77      14.5
C2/m      18    19.65      17.1
C2/m      18    19.66      17.1
C2/c      18    20.38      29.0
C2/c      18    20.38      29.0
P21/m     18    19.36      30.1
C2/m      18    19.48      33.3

The lowest of them:
C2/m; a 26.255, b 3.709, c 7.334, α 90.0, β 98.0, γ 90.0
Ba 4i 0.475 0.500 0.738
Ti 4i 0.326 0.000 0.165
Ti 4i 0.331 0.000 0.664
Ge 4i 0.421 0.000 0.031
Ge 4i 0.358 0.500 0.936
Ge 4i 0.249 0.500 0.126
Ge 4i 0.421 0.000 0.390
Ge 4i 0.358 0.500 0.423
Ge 4i 0.250 0.500 0.624
Ba has 8 neighbours at 3.30–3.90 Å; Ti has 11 or 14 neighbours at 2.69–4.18 Å; Ge has 7 or 8 neighbours at 2.53–3.58 Å.

The lowest states of the two searches for BaTi6Ge14, in the potential:
group  atoms  Å³/atom  meV/atom
P1        42    18.33       0.0
P-1       42    18.32       1.1
P1        42    18.30       2.5
P1        21    18.42       3.5
P1        42    18.35       6.6
P1        42    18.35       8.0
P1        42    18.14      11.2
P1        42    18.36      14.2
P1        42    18.12      14.9
P1        42    18.11      15.0
P1        42    18.32      15.4
P1        42    18.17      18.4

The lowest of them:
P1; a 5.192, b 10.380, c 14.367, α 84.0, β 89.8, γ 89.7
Ba 0.861 0.497 0.662
Ba 0.876 0.894 0.720
Ti 0.116 0.452 0.065
Ti 0.633 0.195 0.064
Ti 0.125 0.159 0.354
Ti 0.616 0.403 0.352
Ti 0.377 0.253 0.549
Ti 0.385 0.099 0.874
Ti 0.125 0.950 0.067
Ti 0.614 0.694 0.065
Ti 0.126 0.657 0.354
Ti 0.617 0.905 0.352
Ti 0.366 0.756 0.539
Ti 0.362 0.585 0.875
Ge 0.872 0.301 0.209
Ge 0.872 0.052 0.208
Ge 0.626 0.144 0.402
Ge 0.372 0.302 0.208
Ge 0.110 0.402 0.400
Ge 0.879 0.244 0.524
Ge 0.619 0.190 0.713
Ge 0.372 0.005 0.532
Ge 0.140 0.357 0.853
Ge 0.133 0.200 0.714
Ge 0.892 0.072 0.902
Ge 0.613 0.448 0.019
Ge 0.372 0.053 0.208
Ge 0.137 0.214 0.012
Ge 0.871 0.801 0.210
Ge 0.872 0.552 0.208
Ge 0.630 0.643 0.400
Ge 0.370 0.801 0.209
Ge 0.117 0.908 0.399
Ge 0.864 0.767 0.516
Ge 0.367 0.684 0.710
Ge 0.366 0.507 0.519
Ge 0.379 0.842 0.886
Ge 0.860 0.603 0.896
Ge 0.115 0.712 0.014
Ge 0.622 0.946 0.021
Ge 0.371 0.551 0.209
Ge 0.638 0.325 0.871
Ba has 17 or 18 neighbours at 3.29–4.48 Å; Ti has 9 to 12 neighbours at 2.48–4.12 Å; Ge has 4 to 8 neighbours at 2.48–3.73 Å.

The lowest states of the two searches for BaTi4Ge6, in the potential:
group  atoms  Å³/atom  meV/atom
R-3c      22    18.16       0.0
R-3c      22    18.16       0.0
Cmcm      22    18.88      18.0
P21/m     22    18.88      18.0
Imma      22    18.90      20.4
Cm        44    18.91      25.7
P2/m      22    18.92      26.1
Cm        44    18.97      30.8
Pm        22    18.95      32.5
Pm        22    18.95      32.5
Imm2      22    18.96      33.6
Cm        22    19.25      45.4

The lowest of them:
R-3c; a 9.749, b 9.749, c 14.562, α 90.0, β 90.0, γ 120.0
Ba 6a 0.333 0.667 0.917
Ti 18e 0.086 0.333 0.083
Ti 6b 0.333 0.667 0.167
Ge 36f 0.406 0.478 0.068
Ba has 23 neighbours at 3.17–4.09 Å; Ti has 13 or 14 neighbours at 2.62–4.09 Å; Ge has 9 neighbours at 2.49–3.48 Å.

The lowest states of the two searches for BaTi3Ge8, in the potential:
group  atoms  Å³/atom  meV/atom
Imm2      12    18.63       0.0
Imm2      12    18.63       0.0
Pmm2      24    18.64       2.5
Imm2      12    18.64       5.0
Cm        24    19.06       7.6
Cm        24    19.06       8.1
P21/m     24    19.08       8.2
P21/m     24    19.05       8.3
Cmmm      24    19.21      13.7
Cmmm      24    19.21      13.7
Cm        24    18.92      13.7
P21/m     24    18.94      14.3

The lowest of them:
Imm2; a 3.718, b 3.744, c 32.129, α 90.0, β 90.0, γ 90.0
Ba 2a 0.500 0.500 0.066
Ti 2b 0.000 0.500 0.322
Ti 2b 0.500 0.000 0.195
Ti 2a 0.500 0.500 0.411
Ge 2a 0.000 0.000 0.397
Ge 2b 0.000 0.500 0.174
Ge 2b 0.500 0.000 0.341
Ge 2a 0.000 0.000 0.125
Ge 2a 0.500 0.500 0.258
Ge 2b 0.000 0.500 0.477
Ge 2b 0.500 0.000 0.478
Ge 2a 0.000 0.000 0.258
Ba has 12 neighbours at 3.23–3.74 Å; Ti has 12 neighbours at 2.67–3.72 Å; Ge has 6 or 8 neighbours at 2.45–3.42 Å.

The lowest states of the two searches for BaTi5Ge12, in the potential:
group  atoms  Å³/atom  meV/atom
Amm2      18    17.71       0.0
Amm2      18    17.71       0.0
Amm2      18    17.72       3.7
Amm2      18    17.72       3.8
Pm        36    18.11       5.1
Pm        36    18.11       5.1
Cm        36    18.08       7.7
Cm        36    18.29       7.8
Pm        36    17.95      10.7
Amm2      36    18.11      16.7
Imm2      36    17.90      24.2
Pmm2      36    17.95      25.6

The lowest of them:
Amm2; a 3.721, b 3.694, c 46.394, α 90.0, β 90.0, γ 90.0
Ba 2a 0.000 0.500 0.873
Ti 2b 0.500 0.000 0.981
Ti 2b 0.500 0.500 0.783
Ti 2a 0.000 0.000 0.695
Ti 2b 0.500 0.000 0.631
Ti 2a 0.000 0.500 0.543
Ge 2b 0.500 0.000 0.832
Ge 2a 0.000 0.500 0.990
Ge 2b 0.500 0.500 0.934
Ge 2a 0.000 0.000 0.934
Ge 2b 0.500 0.500 0.682
Ge 2a 0.000 0.000 0.798
Ge 2b 0.500 0.000 0.739
Ge 2a 0.000 0.500 0.739
Ge 2b 0.500 0.000 0.529
Ge 2a 0.000 0.500 0.644
Ge 2b 0.500 0.500 0.587
Ge 2a 0.000 0.000 0.587
Ba has 12 neighbours at 3.23–3.72 Å; Ti has 12 or 14 neighbours at 2.66–3.69 Å; Ge has 6 or 8 neighbours at 2.44–3.40 Å.

The lowest states of the two searches for BaTi4Ge12, in the potential:
group  atoms  Å³/atom  meV/atom
C2/c      34    19.33       0.0
C2/c      34    19.33       0.0
C2/c      34    19.30       0.6
C2/c      34    19.31       0.6
Imma      34    19.34       1.7
C2        34    19.41       3.8
C2/c      34    19.41       3.8
P1        34    19.19       7.9
P1        34    19.19       7.9
P1        34    19.03       9.3
Cc        34    19.00      10.6
Cc        34    19.00      10.6

The lowest of them:
C2/c; a 25.946, b 5.236, c 10.184, α 90.0, β 108.2, γ 90.0
Ba 4e 0.000 0.707 0.250
Ti 8f 0.167 0.998 0.185
Ti 8f 0.167 0.482 0.433
Ge 8f 0.250 0.750 0.376
Ge 8f 0.250 0.250 0.625
Ge 8f 0.429 0.289 0.787
Ge 8f 0.362 0.002 0.341
Ge 8f 0.363 0.536 0.588
Ge 8f 0.067 0.771 0.981
Ba has 14 neighbours at 3.28–4.30 Å; Ti has 12 neighbours at 2.63–3.59 Å; Ge has 6 to 8 neighbours at 2.49–3.69 Å.

The lowest states of the two searches for BaTi10Ge12, in the potential:
group  atoms  Å³/atom  meV/atom
C2/m      23    17.41       0.0
C2/m      23    17.41       0.0
C2/m      23    17.54       2.0
C2/m      23    17.91       3.0
C2/m      23    17.91       3.0
P1        46    18.00      35.7
P1        46    18.00      36.6
P1        46    17.96      38.5
P1        46    17.97      39.0
P-31m     23    18.65      41.7
P1        46    18.00      42.6
Cm        46    17.55      44.1

The lowest of them:
C2/m; a 17.757, b 3.653, c 13.000, α 90.0, β 108.3, γ 90.0
Ba 2c 0.000 0.000 0.500
Ti 4i 0.902 0.500 0.951
Ti 4i 0.870 0.000 0.741
Ti 4i 0.691 0.000 0.627
Ti 4i 0.540 0.000 0.787
Ti 4i 0.765 0.500 0.112
Ge 4i 0.854 0.000 0.064
Ge 4i 0.720 0.000 0.229
Ge 4i 0.505 0.500 0.099
Ge 4i 0.872 0.000 0.271
Ge 4i 0.692 0.500 0.470
Ge 4i 0.909 0.500 0.618
Ba has 12 neighbours at 3.13–3.75 Å; Ti has 11 to 14 neighbours at 2.52–4.01 Å; Ge has 8 or 9 neighbours at 2.51–3.55 Å.

The lowest states of the two searches for BaTiGe3, in the potential:
group    atoms  Å³/atom  meV/atom
P63/mmc     10    21.99       0.0
P63/mmc     10    21.99       0.0
P-1         10    21.62      11.5
P-1         10    21.62      11.5
R-3m        25    22.35      16.6
R-3m        25    22.35      16.6
R-3m        15    22.58      23.7
R-3m        15    22.58      23.7
P21/m       20    22.26      31.2
R3m         20    22.45      34.1
P-1         10    22.76      34.5
P-1         10    22.76      34.5

The lowest of them:
P63/mmc; a 6.444, b 6.444, c 6.115, α 90.0, β 90.0, γ 120.0
Ba 2d 0.333 0.667 0.750
Ti 2a 0.000 0.000 0.000
Ge 6h 0.198 0.395 0.250
Ba has 24 neighbours at 3.24–4.82 Å; Ti has 14 neighbours at 2.68–4.02 Å; Ge has 8 neighbours at 2.63–3.41 Å.

The lowest states of the two searches for Ba2TiGe4, in the potential:
group  atoms  Å³/atom  meV/atom
Pbam      14    26.14       0.0
Pbam      14    26.14       0.0
P2/m      21    26.40      11.7
P2/m      21    25.54      11.9
Pbam      28    26.54      17.5
Cmmm       7    25.13      31.9
Cmmm       7    25.14      31.9
Pnma      28    26.49      38.1
Pnma      28    26.49      38.1
Cm        28    26.06      43.3
C2/c      14    26.32      44.9
P-1       14    26.53      45.2

The lowest of them:
Pbam; a 7.248, b 12.207, c 4.136, α 90.0, β 90.0, γ 90.0
Ba 4g 0.554 0.836 0.000
Ti 2a 0.000 0.000 0.000
Ge 4h 0.258 0.449 0.500
Ge 4h 0.419 0.638 0.500
Ba has 15 neighbours at 3.32–4.19 Å; Ti has 12 neighbours at 2.73–4.12 Å; Ge has 8 neighbours at 2.56–3.66 Å.

The lowest states of the two searches for BaGe5, in the potential:
group  atoms  Å³/atom  meV/atom
P21/m     12    24.66       0.0
P2/m      24    24.64      20.4
Cm        24    24.44      25.0
Cm        24    24.50      26.2
Cm        24    24.24      34.2
P1        24    24.75      36.2
Cm        18    24.95      44.6
Pm        18    24.76      48.5
Pm        18    25.09      55.9
P-1       12    24.29      58.0
P-1       24    24.42      58.1
Pm        18    25.13      59.0

The lowest of them:
P21/m; a 8.723, b 4.071, c 9.135, α 90.0, β 114.2, γ 90.0
Ba 2e 0.731 0.250 0.433
Ge 2e 0.989 0.750 0.728
Ge 2e 0.771 0.750 0.837
Ge 2e 0.547 0.750 0.084
Ge 2e 0.409 0.750 0.277
Ge 2e 0.149 0.250 0.868
Ba has 12 neighbours at 3.29–4.79 Å; Ge has 6 or 7 neighbours at 2.48–4.15 Å.

The lowest states of the two searches for Ba6Ge25, in the potential:
group  atoms  Å³/atom  meV/atom
P1        31    25.11       0.0
P1        31    25.10       0.0
P1        31    25.25       0.1
P1        31    25.20       0.9
P1        62    25.20       1.9
P1        31    25.57       2.2
P1        62    25.38       3.4
P1        62    24.72       3.4
P1        31    25.20       3.4
P1        62    25.35       5.5
P1        62    25.46       5.7
P1        62    25.15       6.6

The lowest of them:
P1; a 8.886, b 10.064, c 10.482, α 109.2, β 111.8, γ 99.2
Ba 0.538 0.516 0.038
Ba 0.986 0.981 0.462
Ba 0.729 0.506 0.680
Ba 0.764 0.001 0.811
Ba 0.181 0.484 0.471
Ba 0.392 0.070 0.085
Ge 0.367 0.287 0.645
Ge 0.079 0.011 0.165
Ge 0.200 0.620 0.821
Ge 0.695 0.395 0.295
Ge 0.866 0.141 0.199
Ge 0.044 0.789 0.727
Ge 0.194 0.661 0.067
Ge 0.869 0.358 0.086
Ge 0.503 0.834 0.244
Ge 0.997 0.646 0.270
Ge 0.914 0.738 0.065
Ge 0.561 0.711 0.428
Ge 0.106 0.342 0.683
Ge 0.409 0.169 0.827
Ge 0.128 0.200 0.842
Ge 0.330 0.071 0.417
Ge 0.168 0.404 0.084
Ge 0.479 0.735 0.816
Ge 0.816 0.247 0.432
Ge 0.311 0.890 0.705
Ge 0.674 0.871 0.095
Ge 0.851 0.660 0.447
Ge 0.633 0.075 0.486
Ge 0.426 0.433 0.316
Ge 0.305 0.823 0.450
Ba has 13 to 19 neighbours at 3.17–5.12 Å; Ge has 6 to 9 neighbours at 2.44–4.19 Å.

The lowest states of the two searches for Ti2Ge3, in the potential:
group  atoms  Å³/atom  meV/atom
Pmmn      10    15.97       0.0
Pmmn      10    15.97       0.0
Pmm2      30    16.03      19.9
Cm        20    16.03      28.3
Pmm2      20    15.94      36.4
Amm2      30    16.09      37.6
Cmcm      10    15.99      39.6
Pm        30    16.19      40.5
Amm2      30    16.02      42.1
Amm2      10    16.07      46.9
Amm2      10    16.07      46.9
Pmm2      30    16.13      48.4

The lowest of them:
Pmmn (origin choice 1); a 3.648, b 3.660, c 11.961, α 90.0, β 90.0, γ 90.0
Ti 2a 0.500 0.500 0.828
Ti 2b 0.500 0.000 0.590
Ge 2b 0.500 0.000 0.375
Ge 2b 0.500 0.000 0.999
Ge 2a 0.000 0.000 0.774
Ti has 13 or 14 neighbours at 2.57–3.65 Å; Ge has 8 or 9 neighbours at 2.55–3.04 Å.
